# A shear to the peak of the stress for S1: Zn3BP3O12

Its self-consistent runs, the preliminary ones and those for corrections included. Energies and band edges depend on the cutoff and k-points, and different programs and functionals share no zero. A gap that is reported also takes in k-points off these meshes
| Program | Functional | Cutoff (eV) | Cell | Å³/atom | k-points | Energy (eV) | Band edges on its mesh (eV) | Pressure (GPa) | Largest force (eV/Å) |
| --- | --- | --- | --- | --- | --- | --- | --- | --- | --- |
| Our DFT code | r2scan+rvv10 | 500 | Zn6B2P6O24 | 11.124 | 11 | −38472.99328 | 4.3944 9.0890 | 0.002 | 0.0066 |
| Our DFT code | r2scan+rvv10 | 500 | Zn6B2P6O24 | 11.124 | 33 | −38472.99327 | 4.3948 9.0890 | 0.003 | 0.0066 |
| Our DFT code | r2scan+rvv10 | 500 | Zn6B2P6O24 | 11.124 | 26 | −38472.98547 | 4.3959 9.0872 | −0.003 | 0.0015 |
| Our DFT code | r2scan+rvv10 | 500 | Zn6B2P6O24 | 11.235 | 26 | −38472.96697 | 4.2715 8.9240 | −0.842 | 0.0024 |
| Our DFT code | r2scan+rvv10 | 500 | Zn6B2P6O24 | 11.235 | 26 | −38472.97565 | 4.2553 8.9258 | −0.644 | 0.0010 |
| Our DFT code | r2scan+rvv10 | 500 | Zn6B2P6O24 | 11.235 | 26 | −38472.96553 | 4.2689 8.9112 | −0.922 | 0.0009 |
| Our DFT code | r2scan+rvv10 | 500 | Zn6B2P6O24 | 11.124 | 26 | −38472.98069 | 4.3903 9.0889 | 0.059 | 0.0008 |
| Our DFT code | r2scan+rvv10 | 500 | Zn6B2P6O24 | 11.124 | 26 | −38472.97907 | 4.3983 9.0862 | −0.003 | 0.0016 |
| Our DFT code | r2scan+rvv10 | 500 | Zn6B2P6O24 | 11.125 | 26 | −38472.98548 | 4.3940 9.0859 | −0.003 | 0.0014 |
| Our DFT code | r2scan+rvv10 | 500 | Zn6B2P6O24 | 11.128 | 26 | −38472.86924 | 4.3955 9.0567 | −0.082 | 0.0012 |
| Our DFT code | r2scan+rvv10 | 500 | Zn6B2P6O24 | 11.122 | 26 | −38472.86944 | 4.3976 9.0665 | 0.015 | 0.0018 |
| Our DFT code | r2scan+rvv10 | 500 | Zn6B2P6O24 | 11.125 | 26 | −38472.86949 | 4.3940 9.0627 | 0.003 | 0.0006 |
| Our DFT code | r2scan+rvv10 | 500 | Zn6B2P6O24 | 11.125 | 26 | −38472.50988 | 4.3977 8.9908 | −0.150 | 0.0021 |
| Our DFT code | r2scan+rvv10 | 500 | Zn6B2P6O24 | 11.135 | 26 | −38472.51083 | 4.3784 8.9839 | −0.034 | 0.0009 |
| Our DFT code | r2scan+rvv10 | 500 | Zn6B2P6O24 | 11.127 | 26 | −38472.51095 | 4.3884 8.9947 | 0.004 | 0.0016 |
| Our DFT code | r2scan+rvv10 | 500 | Zn6B2P6O24 | 11.127 | 26 | −38471.97103 | 4.4437 8.9010 | −0.142 | 0.0076 |
| Our DFT code | r2scan+rvv10 | 500 | Zn6B2P6O24 | 11.126 | 26 | −38471.96811 | 4.4628 8.9094 | 0.005 | 0.0053 |
| Our DFT code | r2scan+rvv10 | 500 | Zn6B2P6O24 | 11.123 | 26 | −38471.97003 | 4.4664 8.9135 | 0.012 | 0.0035 |
| Our DFT code | r2scan+rvv10 | 500 | Zn6B2P6O24 | 11.113 | 26 | −38471.44729 | 4.6046 8.9995 | 2.090 | 0.0091 |
| Our DFT code | r2scan+rvv10 | 500 | Zn6B2P6O24 | 11.372 | 26 | −38471.64091 | 4.3085 8.6889 | 0.715 | 0.0016 |
| Our DFT code | r2scan+rvv10 | 500 | Zn6B2P6O24 | 11.528 | 26 | −38471.66989 | 4.1609 8.4864 | −0.237 | 0.0079 |
| Our DFT code | r2scan+rvv10 | 500 | Zn6B2P6O24 | 11.491 | 26 | −38471.66688 | 4.1977 8.5359 | 0.009 | 0.0023 |
| Our DFT code | r2scan+rvv10 | 500 | Zn6B2P6O24 | 11.125 | 26 | −38472.25745 | 4.4114 8.9557 | 0.011 | 0.0054 |
| Our DFT code | r2scan+rvv10 | 500 | Zn6B2P6O24 | 11.119 | 26 | −38471.65827 | 4.5337 8.8784 | 0.141 | 0.0122 |
| Our DFT code | r2scan+rvv10 | 500 | Zn6B2P6O24 | 11.134 | 26 | −38471.66571 | 4.5223 8.8594 | 0.102 | 0.0067 |
| Our DFT code | r2scan+rvv10 | 500 | Zn6B2P6O24 | 11.157 | 26 | −38471.66862 | 4.5004 8.8305 | 0.016 | 0.0085 |
| Our DFT code | r2scan+rvv10 | 500 | Zn6B2P6O24 | 11.140 | 26 | −38471.82007 | 4.4840 8.8671 | −0.055 | 0.0102 |
| Our DFT code | r2scan+rvv10 | 500 | Zn6B2P6O24 | 11.132 | 26 | −38471.81945 | 4.4940 8.8803 | 0.034 | 0.0089 |
| Our DFT code | r2scan+rvv10 | 500 | Zn6B2P6O24 | 11.175 | 26 | −38471.65057 | 4.5086 8.9268 | 1.633 | 0.0054 |
| Our DFT code | r2scan+rvv10 | 500 | Zn6B2P6O24 | 11.492 | 26 | −38471.75804 | 4.1448 8.5249 | −0.155 | 0.0077 |
| Our DFT code | r2scan+rvv10 | 500 | Zn6B2P6O24 | 11.461 | 26 | −38471.77364 | 4.1855 8.5808 | −0.075 | 0.0129 |
| Our DFT code | r2scan+rvv10 | 500 | Zn6B2P6O24 | 11.450 | 26 | −38471.77230 | 4.1952 8.5925 | 0.007 | 0.0109 |
